# Excerpts of the magnetic runs: Os5Pd3

These runs are our DFT code's, and start from VASP's structure. Unless another functional is named they are based on r²SCAN, with a Hubbard U where the polymorph has one.

Os5Pd3 is treated as an alloy, with no charges.

Starting structure, polymorph S2, as r²SCAN+rVV10 relaxed it
atoms  volume (Å³ an atom)
16     14.240

The state that goes on, after relaxation of the cell and atoms in r²SCAN+D4, polymorph S2
state    atoms  volume (Å³ an atom)  space group  E (eV)         gap (eV)  moments (μB)
start 1  16     14.25                R3m          -155893.72048  0.0       Pd +0.45,+0.08,+0.35,+0.44,+0.31,+0.10

The primitive cell to which the supercells and wavevectors below refer, and its spins, polymorph S2
a =  -1.3663   2.3666  -0.0004  (Å; length 2.733)
b =   1.3663   2.3666  -0.0004  (Å; length 2.733)
c =  -0.0002   1.5837 -35.2572  (Å; length 35.293)
element  fractional position   moment (μB)
Pd       0.5556 0.5587 0.3311  +0.45
Pd       0.8682 0.8711 0.3957  +0.35
Pd       0.2433 0.2468 0.2668  +0.44
Pd       0.9315 0.9351 0.2019  +0.31

Collinear spin orders in r²SCAN, polymorph S2: the lowest 14 of 50, each against parallel spins in its own supercell (rows of the matrix on the primitive cell)
supercell    spins         above parallel (meV a primitive cell)  gap (eV)
100/010/001  uuuu          -0.011                                 0.00
100/010/001  dddd          -0.009                                 0.00
100/011/002  uuuuuuuu      -0.004                                 0.00
100/011/002  uuuuuuuu      -0.004                                 0.00
100/011/002  uuuuuuuu      -0.003                                 0.00
100/011/002  uuuuuuuu      -0.000                                 0.00
100/011/002  uuuuuuuu      -0.000                                 0.00
100/011/002  uuuuuuuu      0.001                                  0.00
100/011/003  uuuuuuuuuuuu  0.002                                  0.00
100/011/003  uuuuuuuuuuuu  0.008                                  0.00
100/011/003  uuuuuuuuuuuu  0.009                                  0.00
101/012/003  uuuuuuuuuuuu  0.010                                  0.00
100/011/003  uuuuuuuuuuuu  0.010                                  0.00
100/011/003  uuuuuuuuuuuu  0.011                                  0.00

The order that is called the lowest from here on, polymorph S2
uuuu in 100/010/001

The lowest order after its own relaxation in r²SCAN+D4, polymorph S2
state         atoms  volume (Å³ an atom)  space group  E (eV)         gap (eV)  moments (μB)
lowest order  16     14.25                R3m          -155893.72048  0.0       Pd +0.45,+0.08,+0.35,+0.44,+0.31,+0.10


Our DFT code, the lowest of the runs with spin–orbit coupling, polymorph S2. Fully relativistic potentials give this energy a zero of its own
Magnetization: |M| = 1.5370 μB,  M = (+0.0279, +1.3144, -0.7962) μB
E sigma→0 (E₀):  -155600.183072 eV

Starting structure, polymorph S3, whose run in r²SCAN+rVV10 took no ionic step
atoms  volume (Å³ an atom)
16     14.238

The state that goes on, after relaxation of the cell and atoms in r²SCAN+D4, polymorph S3
state    atoms  volume (Å³ an atom)  space group  E (eV)         gap (eV)  moments (μB)
start 1  16     14.257               R-3m         -155893.67816  0.0       Pd +0.44,+0.10,+0.32,+0.44,+0.33,+0.10

The primitive cell to which the supercells and wavevectors below refer, and its spins, polymorph S3
a =  -2.7337  -0.0001  -0.0003  (Å; length 2.734)
b =   1.3668  -2.3675   0.0000  (Å; length 2.734)
c =   1.3702   0.7911  35.2459  (Å; length 35.281)
element  fractional position   moment (μB)
Pd       0.6431 0.3214 0.9678  +0.44
Pd       0.9343 0.9668 0.9029  +0.33
Pd       0.3519 0.6758 0.0321  +0.44
Pd       0.0609 0.0303 0.0970  +0.33

Collinear spin orders in r²SCAN, polymorph S3: the lowest 14 of 50, each against parallel spins in its own supercell (rows of the matrix on the primitive cell)
supercell    spins         above parallel (meV a primitive cell)  gap (eV)
100/010/001  uuuu          -0.013                                 0.00
100/010/001  uuuu          -0.012                                 0.00
101/011/003  uuuuuuuuuuuu  -0.008                                 0.00
100/010/001  uuuu          -0.007                                 0.00
101/011/003  uuuuuuuuuuuu  -0.003                                 0.00
100/011/002  uuuuuuuu      0.002                                  0.00
100/011/002  uuuuuuuu      0.003                                  0.00
100/011/002  uuuuuuuu      0.003                                  0.00
100/011/003  uuuuuuuuuuuu  0.003                                  0.00
100/011/003  uuuuuuuuuuuu  0.003                                  0.00
100/011/002  uuuuuuuu      0.004                                  0.00
100/011/003  uuuuuuuuuuuu  0.004                                  0.00
100/011/003  uuuuuuuuuuuu  0.005                                  0.00
100/011/002  uuuuuuuu      0.006                                  0.00

The order that is called the lowest from here on, polymorph S3
uuuu in 100/010/001

The lowest order after its own relaxation in r²SCAN+D4, polymorph S3
state         atoms  volume (Å³ an atom)  space group  E (eV)         gap (eV)  moments (μB)
lowest order  16     14.257               R-3m         -155893.67816  0.0       Pd +0.44,+0.10,+0.32,+0.44,+0.33,+0.10


Our DFT code, the lowest of the runs with spin–orbit coupling, polymorph S3. Fully relativistic potentials give this energy a zero of its own
Magnetization: |M| = 1.5617 μB,  M = (-0.4108, -0.2451, +1.4867) μB
E sigma→0 (E₀):  -155600.137920 eV

On the structure relaxed in r2SCAN+D4, polymorph S3 (16 atoms, R-3m, 14.257 Å³ an atom). The gaps are between the points of a coarse k-mesh, and so are upper limits
method and order         E (eV)         gap (eV)  net moment (μB)  moments (μB)
r2SCAN+D4, lowest order  -155893.60078  0.0       1.8              Pd +0.45,+0.12,+0.35,+0.45,+0.35,+0.12
HSE06+D4, lowest order   -155719.26924  0.0       0.61             Pd +0.46,-0.04,+0.30,+0.45,+0.30,-0.04 Os |m| 0.04 to 0.10

The lowest order's own cell after that relaxation, and its moments over 0.3 μB, polymorph S3
a =  -2.7337  -0.0001  -0.0003  (Å; length 2.734)
b =   1.3668  -2.3675   0.0000  (Å; length 2.734)
c =   1.3702   0.7911  35.2459  (Å; length 35.281)
element  fractional position   moment (μB)
Pd       0.6431 0.3214 0.9678  +0.44
Pd       0.9343 0.9668 0.9029  +0.33
Pd       0.3519 0.6758 0.0321  +0.44
Pd       0.0609 0.0303 0.0970  +0.33

Starting structure, polymorph S4, as r²SCAN+rVV10 relaxed it
atoms  volume (Å³ an atom)
16     14.248

The state that goes on, after relaxation of the cell and atoms in r²SCAN+D4, polymorph S4
state    atoms  volume (Å³ an atom)  space group  E (eV)         gap (eV)  moments (μB)
start 1  16     14.262               P3m1         -155893.66972  0.0       Pd +0.45,+0.10,+0.34,+0.44,+0.32,+0.10

The primitive cell to which the supercells and wavevectors below refer, and its spins, polymorph S4
a =   1.3660  -2.3659  -0.0001  (Å; length 2.732)
b =  -2.7322  -0.0001   0.0001  (Å; length 2.732)
c =   0.0017  -0.0005 -35.3006  (Å; length 35.301)
element  fractional position   moment (μB)
Pd       0.3319 0.6642 0.2856  +0.45
Pd       0.6650 0.3303 0.3504  +0.34
Pd       0.9988 0.9982 0.2211  +0.44
Pd       0.3318 0.6646 0.1558  +0.32

Collinear spin orders in r²SCAN, polymorph S4: the lowest 14 of 52, each against parallel spins in its own supercell (rows of the matrix on the primitive cell)
supercell    spins         above parallel (meV a primitive cell)  gap (eV)
100/010/001  uuuu          -0.011                                 0.00
100/010/001  uuuu          -0.010                                 0.00
100/010/001  uuuu          -0.008                                 0.00
100/010/001  uuuu          -0.006                                 0.00
100/010/001  dddd          -0.006                                 0.00
101/012/003  uuuuuuuuuuuu  -0.002                                 0.00
101/012/003  uuuuuuuuuuuu  -0.001                                 0.00
101/012/003  uuuuuuuuuuuu  -0.000                                 0.00
101/012/003  uuuuuuuuuuuu  0.000                                  0.00
101/012/003  uuuuuuuuuuuu  0.001                                  0.00
101/012/003  uuuuuuuuuuuu  0.002                                  0.00
101/012/003  uuuuuuuuuuuu  0.002                                  0.00
101/012/003  uuuuuuuuuuuu  0.003                                  0.00
101/012/003  uuuuuuuuuuuu  0.003                                  0.00

The order that is called the lowest from here on, polymorph S4
uuuu in 100/010/001

The lowest order after its own relaxation in r²SCAN+D4, polymorph S4
state         atoms  volume (Å³ an atom)  space group  E (eV)         gap (eV)  moments (μB)
lowest order  16     14.262               P3m1         -155893.66972  0.0       Pd +0.45,+0.10,+0.34,+0.44,+0.32,+0.10


Our DFT code, the lowest of the runs with spin–orbit coupling, polymorph S4. Fully relativistic potentials give this energy a zero of its own
Magnetization: |M| = 1.5693 μB,  M = (+1.1097, +1.1097, +0.0000) μB
E sigma→0 (E₀):  -155600.138242 eV

Starting structure, polymorph S5, as r²SCAN+rVV10 relaxed it
atoms  volume (Å³ an atom)
16     14.243

The state that goes on, after relaxation of the cell and atoms in r²SCAN+D4, polymorph S5
state    atoms  volume (Å³ an atom)  space group  E (eV)         gap (eV)  moments (μB)
start 1  16     14.261               R3m          -155893.67186  0.0       Pd +0.45,+0.09,+0.36,+0.45,+0.31,+0.10

The primitive cell to which the supercells and wavevectors below refer, and its spins, polymorph S5
a =  -2.7319   0.0003  -0.0003  (Å; length 2.732)
b =   1.3662  -2.3663  -0.0001  (Å; length 2.732)
c =   1.3700   0.7924  35.2995  (Å; length 35.335)
element  fractional position   moment (μB)
Pd       0.5329 0.7661 0.3003  +0.45
Pd       0.2414 0.1201 0.3651  +0.36
Pd       0.8229 0.4114 0.2361  +0.45
Pd       0.1139 0.0572 0.1712  +0.31

Collinear spin orders in r²SCAN, polymorph S5: the lowest 14 of 50, each against parallel spins in its own supercell (rows of the matrix on the primitive cell)
supercell    spins         above parallel (meV a primitive cell)  gap (eV)
100/010/001  uuuu          -0.008                                 0.00
100/010/001  uuuu          -0.008                                 0.00
100/010/001  uuuu          -0.005                                 0.00
100/011/002  uuuuuuuu      -0.003                                 0.00
100/011/002  uuuuuuuu      -0.000                                 0.00
100/011/002  uuuuuuuu      0.000                                  0.00
100/011/002  uuuuuuuu      0.000                                  0.00
101/011/003  uuuuuuuuuuuu  0.000                                  0.00
101/011/003  uuuuuuuuuuuu  0.001                                  0.00
101/011/003  uuuuuuuuuuuu  0.003                                  0.00
100/011/002  uuuuuuuu      0.003                                  0.00
100/011/002  uuuuuuuu      0.004                                  0.00
100/011/003  uuuuuuuuuuuu  0.004                                  0.00
100/011/003  uuuuuuuuuuuu  0.005                                  0.00

The order that is called the lowest from here on, polymorph S5
uuuu in 100/010/001
It lies 0.008 meV a primitive cell above another start that also ended as uuuu in 100/010/001, and is taken because a near-tie goes to the earlier supercell in a fixed list, and to parallel spins.

The lowest order after its own relaxation in r²SCAN+D4, polymorph S5
state         atoms  volume (Å³ an atom)  space group  E (eV)         gap (eV)  moments (μB)
lowest order  16     14.261               R3m          -155893.67186  0.0       Pd +0.45,+0.09,+0.36,+0.45,+0.31,+0.10


Our DFT code, the lowest of the runs with spin–orbit coupling, polymorph S5. Fully relativistic potentials give this energy a zero of its own
Magnetization: |M| = 1.6045 μB,  M = (-0.0018, -0.0010, +1.6045) μB
E sigma→0 (E₀):  -155600.135985 eV

On the structure relaxed in r2SCAN+D4, polymorph S5 (16 atoms, R3m, 14.261 Å³ an atom). The gaps are between the points of a coarse k-mesh, and so are upper limits
method and order         E (eV)         gap (eV)  net moment (μB)  moments (μB)
r2SCAN+D4, lowest order  -155893.59938  0.0       1.57             Pd +0.42,+0.07,+0.30,+0.42,+0.28,+0.09
HSE06+D4, lowest order   -155719.26689  0.0       0.74             Pd +0.46,-0.05,+0.29,+0.45,+0.30,+0.01

The lowest order's own cell after that relaxation, and its moments over 0.3 μB, polymorph S5
a =  -2.7319   0.0003  -0.0003  (Å; length 2.732)
b =   1.3662  -2.3663  -0.0001  (Å; length 2.732)
c =   1.3700   0.7924  35.2995  (Å; length 35.335)
element  fractional position   moment (μB)
Pd       0.5329 0.7661 0.3003  +0.45
Pd       0.2414 0.1201 0.3651  +0.36
Pd       0.8229 0.4114 0.2361  +0.45
Pd       0.1139 0.0572 0.1712  +0.31

Starting structure, polymorph S8, whose run in r²SCAN+rVV10 took no ionic step
atoms  volume (Å³ an atom)
64     14.228

The state that goes on, after relaxation of the cell and atoms in r²SCAN+D4, polymorph S8
state    atoms  volume (Å³ an atom)  space group  E (eV)         gap (eV)  moments (μB)
start 1  64     14.247               Cm           -623574.20762  0.0       Pd |m| 0.01 to 0.29

The lowest order after its own relaxation in r²SCAN+D4, polymorph S8
state         atoms  volume (Å³ an atom)  space group  E (eV)         gap (eV)  moments (μB)
lowest order  64     14.247               Cm           -623574.20761  0.0       Pd |m| 0.01 to 0.29


Our DFT code, the lowest of the runs with spin–orbit coupling, polymorph S8. Fully relativistic potentials give this energy a zero of its own
Magnetization: |M| = 2.2376 μB,  M = (+1.0151, -1.9401, -0.4608) μB
E sigma→0 (E₀):  -622400.117282 eV

On the structure relaxed in r2SCAN+D4, polymorph S8 (64 atoms, Cm, 14.247 Å³ an atom). The gaps are between the points of a coarse k-mesh, and so are upper limits
method and order         E (eV)         gap (eV)  net moment (μB)  moments (μB)
r2SCAN+D4, lowest order  -623574.02361  0.0       4.28             Pd |m| 0.01 to 0.36
HSE06+D4, lowest order   -622877.6217   0.0       7.66             Pd |m| 0.03 to 0.53 Os |m| 0.00 to 0.39
